# A shear to the peak of the stress for F3-1: Mg3Ga2B4O12

Its self-consistent runs, the preliminary ones and those for corrections included. Energies and band edges depend on the cutoff and k-points, and different programs and functionals share no zero. A gap that is reported also takes in k-points off these meshes
| Program | Functional | Cutoff (eV) | Cell | Å³/atom | k-points | Energy (eV) | Band edges on its mesh (eV) | Pressure (GPa) | Largest force (eV/Å) |
| --- | --- | --- | --- | --- | --- | --- | --- | --- | --- |
| Our DFT code | r2scan+rvv10 | 500 | Mg3Ga2B4O12 | 9.538 | 30 | −20825.21798 | 5.7844 10.3729 | 0.007 | 0.0048 |
| Our DFT code | r2scan+rvv10 | 500 | Mg3Ga2B4O12 | 9.538 | 100 | −20825.21798 | 5.7869 10.3729 | 0.007 | 0.0048 |
| Our DFT code | r2scan+rvv10 | 500 | Mg3Ga2B4O12 | 9.538 | 46 | −20825.21490 | 5.7872 10.3741 | 0.072 | 0.0003 |
| Our DFT code | r2scan+rvv10 | 500 | Mg3Ga2B4O12 | 9.633 | 46 | −20825.20583 | 5.6736 10.1858 | −0.839 | 0.0010 |
| Our DFT code | r2scan+rvv10 | 500 | Mg3Ga2B4O12 | 9.633 | 46 | −20825.19332 | 5.6701 10.2021 | −1.468 | 0.0005 |
| Our DFT code | r2scan+rvv10 | 500 | Mg3Ga2B4O12 | 9.633 | 46 | −20825.20206 | 5.6423 10.2009 | −1.006 | 0.0010 |
| Our DFT code | r2scan+rvv10 | 500 | Mg3Ga2B4O12 | 9.538 | 46 | −20825.21075 | 5.7894 10.3719 | −0.237 | 0.0005 |
| Our DFT code | r2scan+rvv10 | 500 | Mg3Ga2B4O12 | 9.538 | 46 | −20825.20895 | 5.7907 10.3615 | −0.003 | 0.0005 |
| Our DFT code | r2scan+rvv10 | 500 | Mg3Ga2B4O12 | 9.561 | 46 | −20825.21569 | 5.7574 10.3319 | −0.009 | 0.0009 |
| Our DFT code | r2scan+rvv10 | 500 | Mg3Ga2B4O12 | 9.561 | 46 | −20825.21570 | 5.7577 10.3324 | −0.001 | 0.0015 |
| Our DFT code | r2scan+rvv10 | 500 | Mg3Ga2B4O12 | 9.560 | 46 | −20825.21570 | 5.7581 10.3332 | 0.003 | 0.0010 |
| Our DFT code | r2scan+rvv10 | 500 | Mg3Ga2B4O12 | 9.628 | 46 | −20825.18009 | 5.6830 10.2106 | −0.143 | 0.0013 |
| Our DFT code | r2scan+rvv10 | 500 | Mg3Ga2B4O12 | 9.611 | 46 | −20825.18021 | 5.7041 10.2427 | 0.027 | 0.0018 |
| Our DFT code | r2scan+rvv10 | 500 | Mg3Ga2B4O12 | 9.613 | 46 | −20825.18023 | 5.7016 10.2391 | −0.001 | 0.0017 |
| Our DFT code | r2scan+rvv10 | 500 | Mg3Ga2B4O12 | 9.683 | 46 | −20825.06575 | 5.6270 10.1051 | −0.291 | 0.0022 |
| Our DFT code | r2scan+rvv10 | 500 | Mg3Ga2B4O12 | 9.658 | 46 | −20825.06598 | 5.6575 10.1508 | −0.064 | 0.0003 |
| Our DFT code | r2scan+rvv10 | 500 | Mg3Ga2B4O12 | 9.650 | 46 | −20825.06587 | 5.6677 10.1652 | 0.005 | 0.0012 |
| Our DFT code | r2scan+rvv10 | 500 | Mg3Ga2B4O12 | 9.688 | 46 | −20824.87147 | 5.6308 10.0767 | −0.234 | 0.0006 |
| Our DFT code | r2scan+rvv10 | 500 | Mg3Ga2B4O12 | 9.661 | 46 | −20824.87045 | 5.6655 10.1269 | 0.010 | 0.0004 |
| Our DFT code | r2scan+rvv10 | 500 | Mg3Ga2B4O12 | 9.671 | 46 | −20824.58760 | 5.6565 10.0796 | −0.125 | 0.0042 |
| Our DFT code | r2scan+rvv10 | 500 | Mg3Ga2B4O12 | 9.657 | 46 | −20824.58548 | 5.6735 10.1075 | 0.013 | 0.0033 |
| Our DFT code | r2scan+rvv10 | 500 | Mg3Ga2B4O12 | 9.653 | 46 | −20824.20817 | 5.6719 10.0931 | −0.015 | 0.0054 |
| Our DFT code | r2scan+rvv10 | 500 | Mg3Ga2B4O12 | 9.647 | 46 | −20824.20511 | 5.6761 10.1095 | 0.054 | 0.0083 |
| Our DFT code | r2scan+rvv10 | 500 | Mg3Ga2B4O12 | 9.652 | 46 | −20824.20540 | 5.6683 10.1027 | 0.015 | 0.0078 |
| Our DFT code | r2scan+rvv10 | 500 | Mg3Ga2B4O12 | 9.646 | 46 | −20823.73904 | 5.6510 10.1224 | 0.155 | 0.0053 |
| Our DFT code | r2scan+rvv10 | 500 | Mg3Ga2B4O12 | 9.659 | 46 | −20823.73870 | 5.6273 10.1079 | 0.043 | 0.0071 |
| Our DFT code | r2scan+rvv10 | 500 | Mg3Ga2B4O12 | 9.666 | 46 | −20823.73923 | 5.6157 10.1023 | 0.009 | 0.0093 |
| Our DFT code | r2scan+rvv10 | 500 | Mg3Ga2B4O12 | 9.680 | 46 | −20823.20618 | 5.6155 10.1116 | 0.135 | 0.0047 |
| Our DFT code | r2scan+rvv10 | 500 | Mg3Ga2B4O12 | 9.697 | 46 | −20823.20738 | 5.5907 10.0866 | 0.009 | 0.0073 |
| Our DFT code | r2scan+rvv10 | 500 | Mg3Ga2B4O12 | 9.695 | 46 | −20823.20751 | 5.5952 10.0883 | 0.006 | 0.0085 |
| Our DFT code | r2scan+rvv10 | 500 | Mg3Ga2B4O12 | 9.723 | 46 | −20822.61412 | 5.5885 10.0557 | −0.018 | 0.0059 |
| Our DFT code | r2scan+rvv10 | 500 | Mg3Ga2B4O12 | 9.704 | 46 | −20822.61036 | 5.6230 10.0797 | −0.001 | 0.0046 |
| Our DFT code | r2scan+rvv10 | 500 | Mg3Ga2B4O12 | 9.692 | 46 | −20822.60465 | 5.6367 10.0952 | 0.053 | 0.0047 |
| Our DFT code | r2scan+rvv10 | 500 | Mg3Ga2B4O12 | 9.695 | 46 | −20822.60399 | 5.6275 10.0904 | 0.048 | 0.0040 |
| Our DFT code | r2scan+rvv10 | 500 | Mg3Ga2B4O12 | 9.708 | 46 | −20823.78184 | 5.6126 10.2803 | 1.014 | 0.0093 |
| Our DFT code | r2scan+rvv10 | 500 | Mg3Ga2B4O12 | 9.774 | 46 | −20823.78239 | 5.5081 10.1311 | 0.602 | 0.0085 |
| Our DFT code | r2scan+rvv10 | 500 | Mg3Ga2B4O12 | 9.865 | 46 | −20823.86283 | 5.4046 10.0131 | −0.131 | 0.0091 |
| Our DFT code | r2scan+rvv10 | 500 | Mg3Ga2B4O12 | 9.859 | 46 | −20823.86658 | 5.4093 10.0281 | −0.000 | 0.0063 |
| Our DFT code | r2scan+rvv10 | 500 | Mg3Ga2B4O12 | 9.860 | 46 | −20823.86742 | 5.4084 10.0253 | −0.017 | 0.0052 |
| Our DFT code | r2scan+rvv10 | 500 | Mg3Ga2B4O12 | 9.681 | 46 | −20823.48077 | 5.6038 10.0966 | −0.009 | 0.0042 |
| Our DFT code | r2scan+rvv10 | 500 | Mg3Ga2B4O12 | 9.709 | 46 | −20822.91905 | 5.5898 10.0747 | −0.011 | 0.0051 |
| Our DFT code | r2scan+rvv10 | 500 | Mg3Ga2B4O12 | 9.701 | 46 | −20822.91718 | 5.6068 10.0811 | −0.035 | 0.0113 |
| Our DFT code | r2scan+rvv10 | 500 | Mg3Ga2B4O12 | 9.698 | 46 | −20823.06431 | 5.5986 10.0873 | −0.015 | 0.0045 |
| Our DFT code | r2scan+rvv10 | 500 | Mg3Ga2B4O12 | 9.704 | 46 | −20822.76632 | 5.6120 10.0797 | −0.041 | 0.0133 |
| Our DFT code | r2scan+rvv10 | 500 | Mg3Ga2B4O12 | 9.694 | 46 | −20822.76304 | 5.6255 10.0935 | 0.032 | 0.0069 |
